# Carrier masses: RbXeF3, polymorph S3

The nominal charges in RbXeF3 are Rb +1, Xe +2 and F -1.

Band edges (VASP, r²SCAN without spin–orbit coupling; interpolated by BoltzTraP2)
| State | Share that it stands for at 300 K | k-points | Valence top (eV) | Conduction bottom (eV) | Gap (eV) | Fit's miss at held-out points (meV) |
| --- | --- | --- | --- | --- | --- | --- |
| S3 | 1.00 | 172 | −0.722 | 0.968 | 1.690 | 3.0 |

Effective masses at 300 K and a net doping of 10¹⁷ per cm³, in mₑ (BoltzTraP2; the conductivity mass is the harmonic mean of three perpendicular axes; k and [u v w], a lattice direction within 8°, refer to the cell that was run, which may be oblique and unlike the conventional one, and directions in round brackets are Cartesian in its frame; ± is the largest change with a tenth of the k-points left out)
| State | Carriers | Edge's character in the run that relaxed the cell | Edge at k | Valleys there, with spin | Band's width (eV) | Conductivity mass | Lightest | Heaviest | Density-of-states mass |
| --- | --- | --- | --- | --- | --- | --- | --- | --- | --- |
| S3 | holes | F p 92% | (0.5, 0, 0) | 4 (this point's 2 copies count as 1, since barriers of under 15 meV part them) | 0.17 | 4.76 ± 0.01 | 2.9 along [0 1 0] | over 30 along [1 0 2] | 13 |
| S3 | electrons | Xe p 48%, F p 42% | (0, 0, 0.5) | 2 | 0.67 | 3.35 ± 0.01 | 1.8 along [1 0 0] | over 30 along [1 0 2] | 3.8 |

The undoped crystal, with the gap for atoms at rest widened by 3.94 eV, as the dielectric-dependent hybrid of r²SCAN widens it
| State | T (K) | Gap (eV) | N_c (per cm³) | N_v (per cm³) | Carriers of each kind (per cm³) |
| --- | --- | --- | --- | --- | --- |
| S3 | 300 | 5.63 | 1.8×10²⁰ | 1.2×10²¹ | 2.3×10⁻²⁷ |
| S3 | 600 | 5.63 | 3.8×10²⁰ | 3.7×10²¹ | 0.0026 |
| S3 | 900 | 5.63 | 5.8×10²⁰ | 6.5×10²¹ | 3.3×10⁵ |

No mobility from the Boltzmann equation
For holes: The holes' conductivity mass is over 3 electron masses, so they would go only about an atomic spacing between collisions, and band transport doesn't describe them.
For electrons: The electrons' conductivity mass is over 3 electron masses, so they would go only about an atomic spacing between collisions, and band transport doesn't describe them.

The density's run stopped on the change in energy, with its residual still at 0.039, so its levels may not have settled fully,
  which no error bar covers.

Wall time and hardware
VASP, r²SCAN, the density and the bands at 172 k-points, with their fit; 20 atoms; 1513 s on 60 CPUs (Intel Xeon)
BoltzTraP2, four fits of the bands with their transport sums; 20 atoms; 58 s on 4 CPUs (AMD EPYC)
BoltzTraP2, one fit with the sums for the Hall factor; 20 atoms; 40 s on 16 CPUs (AMD EPYC)
